# Phonons of S1 in DFT: Nb5Ag3Cl28

Calculated with VASP (r²SCAN+rVV10) and phonopy.

## The displacements

| Run | Atom | Displacement (Å) | Energy above the undisplaced cell (meV) | Restoring force over displacement (eV/Å²) | Electronic steps |
| --- | --- | --- | --- | --- | --- |
| 1 | Cl 1 | −0.0059 −0.0191 −0.0001 | 1.99 | 11.046 | 11 |
| 2 | Cl 1 | −0.0200 0.0000 −0.0000 | 1.30 | 5.572 | 11 |
| 3 | Cl 1 | 0.0001 0.0000 −0.0200 | 0.54 | 2.135 | 11 |
| 4 | Cl 3 | −0.0059 −0.0191 −0.0001 | 1.43 | 4.398 | 11 |
| 5 | Cl 3 | −0.0200 0.0000 −0.0000 | 1.51 | 6.825 | 11 |
| 6 | Cl 3 | 0.0001 0.0000 −0.0200 | 1.19 | 4.600 | 11 |
| 7 | Cl 5 | −0.0059 −0.0191 −0.0001 | 1.06 | 6.033 | 11 |
| 8 | Cl 5 | −0.0200 0.0000 −0.0000 | 0.70 | 4.352 | 11 |
| 9 | Cl 5 | 0.0001 0.0000 −0.0200 | 1.49 | 6.260 | 11 |
| 10 | Cl 7 | −0.0059 −0.0191 −0.0001 | 0.27 | 2.338 | 11 |
| 11 | Cl 7 | −0.0200 0.0000 −0.0000 | 1.54 | 8.480 | 11 |
| 12 | Cl 7 | 0.0001 0.0000 −0.0200 | 0.59 | 4.225 | 11 |
| 13 | Cl 9 | −0.0059 −0.0191 −0.0001 | 2.38 | 10.811 | 11 |
| 14 | Cl 9 | −0.0200 0.0000 −0.0000 | 0.87 | 5.406 | 11 |
| 15 | Cl 9 | 0.0001 0.0000 −0.0200 | 0.43 | 2.380 | 11 |
| 16 | Cl 11 | −0.0059 −0.0191 −0.0001 | 2.70 | 12.910 | 11 |
| 17 | Cl 11 | −0.0200 0.0000 −0.0000 | 1.18 | 4.358 | 11 |
| 18 | Cl 11 | 0.0001 0.0000 −0.0200 | 0.53 | 2.410 | 11 |
| 19 | Cl 13 | −0.0059 −0.0191 −0.0001 | 1.17 | 3.749 | 11 |
| 20 | Cl 13 | −0.0200 0.0000 −0.0000 | 1.61 | 6.652 | 11 |
| 21 | Cl 13 | 0.0001 0.0000 −0.0200 | 1.13 | 4.531 | 11 |
| 22 | Cl 15 | −0.0059 −0.0191 −0.0001 | 2.36 | 10.181 | 11 |
| 23 | Cl 15 | −0.0200 0.0000 −0.0000 | 1.09 | 4.975 | 11 |
| 24 | Cl 15 | 0.0001 0.0000 −0.0200 | 0.62 | 2.441 | 11 |
| 25 | Cl 17 | −0.0059 −0.0191 −0.0001 | 0.15 | 1.887 | 11 |
| 26 | Cl 17 | −0.0200 0.0000 −0.0000 | 2.04 | 10.988 | 11 |
| 27 | Cl 17 | 0.0001 0.0000 −0.0200 | 0.58 | 3.854 | 11 |
| 28 | Cl 19 | −0.0059 −0.0191 −0.0001 | 0.31 | 2.168 | 11 |
| 29 | Cl 19 | −0.0200 0.0000 −0.0000 | 1.77 | 9.922 | 11 |
| 30 | Cl 19 | 0.0001 0.0000 −0.0200 | 0.69 | 4.288 | 11 |
| 31 | Cl 21 | −0.0059 −0.0191 −0.0001 | 0.58 | 2.552 | 11 |
| 32 | Cl 21 | −0.0200 0.0000 −0.0000 | 0.82 | 3.522 | 11 |
| 33 | Cl 21 | 0.0001 0.0000 −0.0200 | 2.22 | 11.575 | 11 |
| 34 | Cl 23 | −0.0059 −0.0191 −0.0001 | 1.38 | 6.706 | 11 |
| 35 | Cl 23 | −0.0200 0.0000 −0.0000 | 1.00 | 4.355 | 11 |
| 36 | Cl 23 | 0.0001 0.0000 −0.0200 | 0.90 | 5.712 | 11 |
| 37 | Cl 25 | −0.0059 −0.0191 −0.0001 | 0.41 | 2.263 | 11 |
| 38 | Cl 25 | −0.0200 0.0000 −0.0000 | 0.58 | 3.950 | 11 |
| 39 | Cl 25 | 0.0001 0.0000 −0.0200 | 2.45 | 11.064 | 11 |
| 40 | Cl 27 | −0.0059 −0.0191 −0.0001 | 0.51 | 2.233 | 11 |
| 41 | Cl 27 | −0.0200 0.0000 −0.0000 | 0.89 | 3.955 | 11 |
| 42 | Cl 27 | 0.0001 0.0000 −0.0200 | 2.23 | 11.761 | 11 |
| 43 | Cl 29 | −0.0059 −0.0191 −0.0001 | 0.39 | 1.917 | 11 |
| 44 | Cl 29 | −0.0200 0.0000 −0.0000 | 1.84 | 10.351 | 11 |
| 45 | Cl 29 | 0.0001 0.0000 −0.0200 | 1.39 | 5.646 | 11 |
| 46 | Cl 31 | −0.0059 −0.0191 −0.0001 | 0.45 | 2.045 | 11 |
| 47 | Cl 31 | −0.0200 0.0000 −0.0000 | 2.08 | 9.436 | 11 |
| 48 | Cl 31 | 0.0001 0.0000 −0.0200 | 0.98 | 6.110 | 11 |
| 49 | Cl 33 | −0.0059 −0.0191 −0.0001 | 0.54 | 3.590 | 11 |
| 50 | Cl 33 | −0.0200 0.0000 −0.0000 | 0.88 | 5.030 | 11 |
| 51 | Cl 33 | 0.0001 0.0000 −0.0200 | 1.69 | 6.380 | 11 |
| 52 | Cl 35 | −0.0059 −0.0191 −0.0001 | 0.69 | 3.201 | 11 |
| 53 | Cl 35 | −0.0200 0.0000 −0.0000 | 0.96 | 4.453 | 11 |
| 54 | Cl 35 | 0.0001 0.0000 −0.0200 | 1.15 | 7.142 | 11 |
| 55 | Cl 37 | −0.0059 −0.0191 −0.0001 | 3.39 | 15.008 | 11 |
| 56 | Cl 37 | −0.0200 0.0000 −0.0000 | 1.04 | 5.100 | 11 |
| 57 | Cl 37 | 0.0001 0.0000 −0.0200 | 0.50 | 2.258 | 11 |
| 58 | Cl 39 | −0.0059 −0.0191 −0.0001 | 0.31 | 1.563 | 11 |
| 59 | Cl 39 | −0.0200 0.0000 −0.0000 | 1.02 | 4.992 | 11 |
| 60 | Cl 39 | 0.0001 0.0000 −0.0200 | 2.95 | 13.246 | 11 |
| 61 | Cl 41 | −0.0059 −0.0191 −0.0001 | 0.31 | 3.037 | 11 |
| 62 | Cl 41 | −0.0200 0.0000 −0.0000 | 0.76 | 5.608 | 11 |
| 63 | Cl 41 | 0.0001 0.0000 −0.0200 | 1.76 | 6.716 | 11 |
| 64 | Cl 43 | −0.0059 −0.0191 −0.0001 | 0.67 | 2.419 | 11 |
| 65 | Cl 43 | −0.0200 0.0000 −0.0000 | 1.87 | 9.821 | 11 |
| 66 | Cl 43 | 0.0001 0.0000 −0.0200 | 1.08 | 4.261 | 11 |
| 67 | Cl 45 | −0.0059 −0.0191 −0.0001 | 3.00 | 16.455 | 11 |
| 68 | Cl 45 | −0.0200 0.0000 −0.0000 | 0.96 | 4.909 | 11 |
| 69 | Cl 45 | 0.0001 0.0000 −0.0200 | 0.39 | 2.283 | 11 |
| 70 | Cl 47 | −0.0059 −0.0191 −0.0001 | 0.21 | 1.684 | 11 |
| 71 | Cl 47 | −0.0200 0.0000 −0.0000 | 1.15 | 4.844 | 11 |
| 72 | Cl 47 | 0.0001 0.0000 −0.0200 | 2.40 | 12.563 | 11 |
| 73 | Cl 49 | −0.0059 −0.0191 −0.0001 | 0.32 | 3.261 | 11 |
| 74 | Cl 49 | −0.0200 0.0000 −0.0000 | 1.10 | 6.451 | 11 |
| 75 | Cl 49 | 0.0001 0.0000 −0.0200 | 0.72 | 4.334 | 11 |
| 76 | Cl 51 | −0.0059 −0.0191 −0.0001 | 2.13 | 9.999 | 11 |
| 77 | Cl 51 | −0.0200 0.0000 −0.0000 | 0.65 | 3.989 | 11 |
| 78 | Cl 51 | 0.0001 0.0000 −0.0200 | 0.32 | 2.734 | 11 |
| 79 | Cl 53 | −0.0059 −0.0191 −0.0001 | 0.68 | 1.949 | 11 |
| 80 | Cl 53 | −0.0200 0.0000 −0.0000 | 2.40 | 10.947 | 11 |
| 81 | Cl 53 | 0.0001 0.0000 −0.0200 | 0.99 | 4.224 | 11 |
| 82 | Cl 55 | −0.0059 −0.0191 −0.0001 | 2.65 | 14.104 | 11 |
| 83 | Cl 55 | −0.0200 0.0000 −0.0000 | 1.05 | 4.595 | 11 |
| 84 | Cl 55 | 0.0001 0.0000 −0.0200 | 0.60 | 2.204 | 11 |
| 85 | Nb 57 | −0.0059 −0.0191 −0.0001 | 3.82 | 19.524 | 11 |
| 86 | Nb 57 | −0.0200 0.0000 −0.0000 | 4.44 | 20.610 | 11 |
| 87 | Nb 57 | 0.0001 0.0000 −0.0200 | 3.48 | 18.900 | 11 |
| 88 | Nb 59 | −0.0059 −0.0191 −0.0001 | 3.75 | 18.284 | 11 |
| 89 | Nb 59 | −0.0200 0.0000 −0.0000 | 4.46 | 22.228 | 11 |
| 90 | Nb 59 | 0.0001 0.0000 −0.0200 | 4.09 | 20.700 | 11 |
| 91 | Nb 61 | −0.0059 −0.0191 −0.0001 | 2.72 | 17.118 | 11 |
| 92 | Nb 61 | −0.0200 0.0000 −0.0000 | 3.16 | 17.647 | 11 |
| 93 | Nb 61 | 0.0001 0.0000 −0.0200 | 3.66 | 17.971 | 11 |
| 94 | Nb 63 | −0.0059 −0.0191 −0.0001 | 4.05 | 19.362 | 11 |
| 95 | Nb 63 | −0.0200 0.0000 −0.0000 | 3.75 | 18.490 | 11 |
| 96 | Nb 63 | 0.0001 0.0000 −0.0200 | 3.15 | 17.087 | 11 |
| 97 | Nb 65 | −0.0059 −0.0191 −0.0001 | 3.07 | 15.913 | 11 |
| 98 | Nb 65 | −0.0200 0.0000 −0.0000 | 3.74 | 18.077 | 11 |
| 99 | Nb 65 | 0.0001 0.0000 −0.0200 | 3.11 | 17.527 | 11 |
| 100 | Ag 67 | −0.0059 −0.0191 −0.0001 | 0.50 | 2.681 | 11 |
| 101 | Ag 67 | −0.0200 0.0000 −0.0000 | 0.38 | 2.911 | 11 |
| 102 | Ag 67 | 0.0001 0.0000 −0.0200 | 0.38 | 1.719 | 11 |
| 103 | Ag 69 | −0.0059 −0.0191 −0.0001 | 0.80 | 2.963 | 11 |
| 104 | Ag 69 | −0.0200 0.0000 −0.0000 | 0.74 | 3.321 | 11 |
| 105 | Ag 69 | 0.0001 0.0000 −0.0200 | 0.36 | 1.774 | 11 |
| 106 | Ag 71 | −0.0059 −0.0191 −0.0001 | 0.60 | 3.567 | 11 |
| 107 | Ag 71 | −0.0200 0.0000 −0.0000 | 0.82 | 3.994 | 11 |
| 108 | Ag 71 | 0.0001 0.0000 −0.0200 | 0.25 | 1.409 | 11 |
| 109 | Cl 1 | 0.0059 0.0191 0.0001 | 2.28 | 10.295 | 11 |
| 110 | Cl 1 | 0.0200 −0.0000 0.0000 | 0.90 | 5.414 | 11 |
| 111 | Cl 1 | −0.0001 −0.0000 0.0200 | 0.31 | 2.096 | 11 |
| 112 | Cl 3 | 0.0059 0.0191 0.0001 | 0.34 | 4.424 | 11 |
| 113 | Cl 3 | 0.0200 −0.0000 0.0000 | 1.15 | 6.504 | 11 |
| 114 | Cl 3 | −0.0001 −0.0000 0.0200 | 0.67 | 4.688 | 11 |
| 115 | Cl 5 | 0.0059 0.0191 0.0001 | 1.43 | 6.426 | 11 |
| 116 | Cl 5 | 0.0200 −0.0000 0.0000 | 1.05 | 4.464 | 11 |
| 117 | Cl 5 | −0.0001 −0.0000 0.0200 | 1.08 | 6.597 | 11 |
| 118 | Cl 7 | 0.0059 0.0191 0.0001 | 0.67 | 2.374 | 11 |
| 119 | Cl 7 | 0.0200 −0.0000 0.0000 | 1.94 | 8.929 | 11 |
| 120 | Cl 7 | −0.0001 −0.0000 0.0200 | 1.12 | 4.272 | 11 |
| 121 | Cl 9 | 0.0059 0.0191 0.0001 | 2.10 | 11.554 | 11 |
| 122 | Cl 9 | 0.0200 −0.0000 0.0000 | 1.31 | 5.473 | 11 |
| 123 | Cl 9 | −0.0001 −0.0000 0.0200 | 0.51 | 2.352 | 11 |
| 124 | Cl 11 | 0.0059 0.0191 0.0001 | 2.28 | 12.030 | 11 |
| 125 | Cl 11 | 0.0200 −0.0000 0.0000 | 0.55 | 4.305 | 11 |
| 126 | Cl 11 | −0.0001 −0.0000 0.0200 | 0.45 | 2.537 | 11 |
| 127 | Cl 13 | 0.0059 0.0191 0.0001 | 0.31 | 3.644 | 11 |
| 128 | Cl 13 | 0.0200 −0.0000 0.0000 | 1.00 | 6.383 | 11 |
| 129 | Cl 13 | −0.0001 −0.0000 0.0200 | 0.68 | 4.527 | 11 |
| 130 | Cl 15 | 0.0059 0.0191 0.0001 | 1.85 | 10.856 | 11 |
| 131 | Cl 15 | 0.0200 −0.0000 0.0000 | 0.90 | 5.020 | 11 |
| 132 | Cl 15 | −0.0001 −0.0000 0.0200 | 0.36 | 2.491 | 11 |
| 133 | Cl 17 | 0.0059 0.0191 0.0001 | 0.61 | 1.939 | 11 |
| 134 | Cl 17 | 0.0200 −0.0000 0.0000 | 2.49 | 11.679 | 11 |
| 135 | Cl 17 | −0.0001 −0.0000 0.0200 | 0.97 | 3.832 | 11 |
| 136 | Cl 19 | 0.0059 0.0191 0.0001 | 0.56 | 2.162 | 11 |
| 137 | Cl 19 | 0.0200 −0.0000 0.0000 | 2.29 | 10.345 | 11 |
| 138 | Cl 19 | −0.0001 −0.0000 0.0200 | 1.04 | 4.349 | 11 |
| 139 | Cl 21 | 0.0059 0.0191 0.0001 | 0.42 | 2.445 | 11 |
| 140 | Cl 21 | 0.0200 −0.0000 0.0000 | 0.58 | 3.486 | 11 |
| 141 | Cl 21 | −0.0001 −0.0000 0.0200 | 2.27 | 10.894 | 11 |
| 142 | Cl 23 | 0.0059 0.0191 0.0001 | 1.22 | 6.320 | 11 |
| 143 | Cl 23 | 0.0200 −0.0000 0.0000 | 0.71 | 4.244 | 11 |
| 144 | Cl 23 | −0.0001 −0.0000 0.0200 | 1.32 | 5.397 | 11 |
| 145 | Cl 25 | 0.0059 0.0191 0.0001 | 0.51 | 2.293 | 11 |
| 146 | Cl 25 | 0.0200 −0.0000 0.0000 | 0.98 | 3.901 | 11 |
| 147 | Cl 25 | −0.0001 −0.0000 0.0200 | 2.11 | 11.767 | 11 |
| 148 | Cl 27 | 0.0059 0.0191 0.0001 | 0.38 | 2.268 | 11 |
| 149 | Cl 27 | 0.0200 −0.0000 0.0000 | 0.68 | 3.877 | 11 |
| 150 | Cl 27 | −0.0001 −0.0000 0.0200 | 2.33 | 11.072 | 11 |
| 151 | Cl 29 | 0.0059 0.0191 0.0001 | 0.41 | 2.057 | 11 |
| 152 | Cl 29 | 0.0200 −0.0000 0.0000 | 2.22 | 9.869 | 11 |
| 153 | Cl 29 | −0.0001 −0.0000 0.0200 | 0.88 | 5.744 | 11 |
| 154 | Cl 31 | 0.0059 0.0191 0.0001 | 0.37 | 2.073 | 11 |
| 155 | Cl 31 | 0.0200 −0.0000 0.0000 | 1.79 | 9.929 | 11 |
| 156 | Cl 31 | −0.0001 −0.0000 0.0200 | 1.44 | 5.954 | 11 |
| 157 | Cl 33 | 0.0059 0.0191 0.0001 | 0.89 | 3.528 | 11 |
| 158 | Cl 33 | 0.0200 −0.0000 0.0000 | 1.08 | 4.852 | 11 |
| 159 | Cl 33 | −0.0001 −0.0000 0.0200 | 0.93 | 6.753 | 11 |
| 160 | Cl 35 | 0.0059 0.0191 0.0001 | 0.61 | 3.327 | 11 |
| 161 | Cl 35 | 0.0200 −0.0000 0.0000 | 0.87 | 4.624 | 11 |
| 162 | Cl 35 | −0.0001 −0.0000 0.0200 | 1.61 | 6.695 | 11 |
| 163 | Cl 37 | 0.0059 0.0191 0.0001 | 2.84 | 16.208 | 11 |
| 164 | Cl 37 | 0.0200 −0.0000 0.0000 | 1.02 | 5.199 | 11 |
| 165 | Cl 37 | −0.0001 −0.0000 0.0200 | 0.37 | 2.128 | 11 |
| 166 | Cl 39 | 0.0059 0.0191 0.0001 | 0.31 | 1.535 | 11 |
| 167 | Cl 39 | 0.0200 −0.0000 0.0000 | 0.97 | 5.010 | 11 |
| 168 | Cl 39 | −0.0001 −0.0000 0.0200 | 2.51 | 14.081 | 11 |
| 169 | Cl 41 | 0.0059 0.0191 0.0001 | 0.89 | 2.929 | 11 |
| 170 | Cl 41 | 0.0200 −0.0000 0.0000 | 1.44 | 5.411 | 11 |
| 171 | Cl 41 | −0.0001 −0.0000 0.0200 | 1.03 | 7.223 | 11 |
| 172 | Cl 43 | 0.0059 0.0191 0.0001 | 0.27 | 2.327 | 11 |
| 173 | Cl 43 | 0.0200 −0.0000 0.0000 | 1.95 | 9.281 | 11 |
| 174 | Cl 43 | −0.0001 −0.0000 0.0200 | 0.62 | 4.258 | 11 |
| 175 | Cl 45 | 0.0059 0.0191 0.0001 | 3.33 | 15.188 | 11 |
| 176 | Cl 45 | 0.0200 −0.0000 0.0000 | 0.99 | 4.906 | 11 |
| 177 | Cl 45 | −0.0001 −0.0000 0.0200 | 0.53 | 2.284 | 11 |
| 178 | Cl 47 | 0.0059 0.0191 0.0001 | 0.47 | 1.708 | 11 |
| 179 | Cl 47 | 0.0200 −0.0000 0.0000 | 0.80 | 4.927 | 11 |
| 180 | Cl 47 | −0.0001 −0.0000 0.0200 | 2.47 | 11.777 | 11 |
| 181 | Cl 49 | 0.0059 0.0191 0.0001 | 0.99 | 3.275 | 11 |
| 182 | Cl 49 | 0.0200 −0.0000 0.0000 | 1.53 | 6.691 | 11 |
| 183 | Cl 49 | −0.0001 −0.0000 0.0200 | 1.04 | 4.426 | 11 |
| 184 | Cl 51 | 0.0059 0.0191 0.0001 | 2.02 | 10.801 | 11 |
| 185 | Cl 51 | 0.0200 −0.0000 0.0000 | 0.95 | 4.002 | 11 |
| 186 | Cl 51 | −0.0001 −0.0000 0.0200 | 0.77 | 2.695 | 11 |
| 187 | Cl 53 | 0.0059 0.0191 0.0001 | 0.10 | 1.928 | 11 |
| 188 | Cl 53 | 0.0200 −0.0000 0.0000 | 1.87 | 10.409 | 11 |
| 189 | Cl 53 | −0.0001 −0.0000 0.0200 | 0.68 | 4.150 | 11 |
| 190 | Cl 55 | 0.0059 0.0191 0.0001 | 2.74 | 12.883 | 11 |
| 191 | Cl 55 | 0.0200 −0.0000 0.0000 | 0.79 | 4.572 | 11 |
| 192 | Cl 55 | −0.0001 −0.0000 0.0200 | 0.29 | 2.219 | 11 |
| 193 | Nb 57 | 0.0059 0.0191 0.0001 | 3.74 | 18.296 | 11 |
| 194 | Nb 57 | 0.0200 −0.0000 0.0000 | 3.84 | 20.798 | 11 |
| 195 | Nb 57 | −0.0001 −0.0000 0.0200 | 4.19 | 19.469 | 11 |
| 196 | Nb 59 | 0.0059 0.0191 0.0001 | 3.81 | 19.550 | 11 |
| 197 | Nb 59 | 0.0200 −0.0000 0.0000 | 4.42 | 22.181 | 11 |
| 198 | Nb 59 | −0.0001 −0.0000 0.0200 | 4.04 | 19.938 | 11 |
| 199 | Nb 61 | 0.0059 0.0191 0.0001 | 4.19 | 17.456 | 11 |
| 200 | Nb 61 | 0.0200 −0.0000 0.0000 | 3.98 | 18.057 | 11 |
| 201 | Nb 61 | −0.0001 −0.0000 0.0200 | 3.44 | 17.546 | 11 |
| 202 | Nb 63 | 0.0059 0.0191 0.0001 | 3.77 | 19.770 | 11 |
| 203 | Nb 63 | 0.0200 −0.0000 0.0000 | 3.53 | 17.933 | 11 |
| 204 | Nb 63 | −0.0001 −0.0000 0.0200 | 3.78 | 17.603 | 11 |
| 205 | Nb 65 | 0.0059 0.0191 0.0001 | 3.29 | 15.895 | 11 |
| 206 | Nb 65 | 0.0200 −0.0000 0.0000 | 3.43 | 17.776 | 11 |
| 207 | Nb 65 | −0.0001 −0.0000 0.0200 | 3.99 | 17.997 | 11 |
| 208 | Ag 67 | 0.0059 0.0191 0.0001 | 0.60 | 2.799 | 11 |
| 209 | Ag 67 | 0.0200 −0.0000 0.0000 | 0.76 | 2.825 | 11 |
| 210 | Ag 67 | −0.0001 −0.0000 0.0200 | 0.31 | 1.795 | 11 |
| 211 | Ag 69 | 0.0059 0.0191 0.0001 | 0.38 | 2.904 | 11 |
| 212 | Ag 69 | 0.0200 −0.0000 0.0000 | 0.64 | 3.596 | 11 |
| 213 | Ag 69 | −0.0001 −0.0000 0.0200 | 0.40 | 2.037 | 11 |
| 214 | Ag 71 | 0.0059 0.0191 0.0001 | 0.80 | 3.446 | 11 |
| 215 | Ag 71 | 0.0200 −0.0000 0.0000 | 0.78 | 4.035 | 11 |
| 216 | Ag 71 | −0.0001 −0.0000 0.0200 | 0.35 | 1.522 | 11 |

## The run that the report quotes

```
DAV:   5    -0.794560925181E+03   -0.49748E-02   -0.38345E-02  8056   0.539E-01    0.211E+00
DAV:   6    -0.794562229025E+03   -0.13038E-02   -0.85483E-03  9288   0.277E-01    0.145E+00
DAV:   7    -0.794562287260E+03   -0.58235E-04   -0.10658E-03  9024   0.120E-01    0.120E+00
DAV:   8    -0.794562154168E+03    0.13309E-03   -0.57910E-04  9240   0.725E-02    0.220E-01
DAV:   9    -0.794562131281E+03    0.22887E-04   -0.13602E-04  8616   0.262E-02    0.515E-02
DAV:  10    -0.794562126840E+03    0.44403E-05   -0.55503E-05  8152   0.168E-02    0.708E-02
DAV:  11    -0.794562126794E+03    0.46093E-07   -0.57716E-06  4688   0.104E-02
   1 F= -.79456213E+03 E0= -.79456213E+03  d E =-.217320E-69
```

```
  FREE ENERGIE OF THE ION-ELECTRON SYSTEM (eV)
  ---------------------------------------------------
  free  energy   TOTEN  =      -794.56212679 eV

  energy  without entropy=     -794.56212679  energy(sigma->0) =     -794.56212679
 POSITION                                       TOTAL-FORCE (eV/Angst)
 -----------------------------------------------------------------------------------
    -14.43345     -8.82503    -13.15101         0.011039     -0.011514      0.006008
     -8.12172     -8.83200    -13.14681         0.010809     -0.012302      0.005296
     -4.33639     -1.05224     -0.96936         0.010137      0.025082      0.011153
    -10.64812     -1.04528     -0.97356         0.006972      0.026862      0.013764
     -3.92705     -0.72569     -7.75991        -0.006241     -0.004854      0.013123
    -10.23878     -0.71872     -7.76411        -0.029815     -0.003901     -0.005760
     -4.78200     -0.69111     -4.53046        -0.006517     -0.007814     -0.014986
    -11.09373     -0.68415     -4.53467        -0.018751     -0.005774     -0.012002
     -1.10761     -2.00484     -0.24020        -0.010696      0.013742     -0.001729
     -7.41934     -1.99788     -0.24441        -0.011694      0.011508     -0.003203
     -5.15996     -4.01177     -2.59638         0.016395      0.003876      0.001945
    -11.47169     -4.00481     -2.60058         0.015324      0.004070      0.001570
    -13.74034     -5.63259    -11.49612         0.014811      0.016117      0.013007
     -7.42861     -5.63955    -11.49192         0.016191      0.017061      0.010683
    -13.76366     -8.06877     -3.22928         0.000512      0.009997      0.005128
     -7.45193     -8.07574     -3.22508         0.005152      0.013731      0.006018
     -5.01904     -3.87921     -9.37095        -0.006889     -0.009749     -0.010328
    -11.33077     -3.87225     -9.37515        -0.010666     -0.007478     -0.009114
    -11.25742     -9.84060    -12.30941        -0.009852     -0.004205     -0.009638
     -4.94570     -9.84756    -12.30520        -0.012018     -0.002845     -0.008016
     -5.27475     -0.84117    -11.28340         0.004904      0.003418     -0.005878
    -11.58648     -0.83421    -11.28761         0.008064      0.001327      0.000832
    -11.60443    -10.05886     -5.61423        -0.013874     -0.011560     -0.016417
     -5.29270    -10.06582     -5.61003         0.009724      0.001904     -0.009988
    -13.44452     -5.31442     -5.04818        -0.012169      0.001345      0.008451
     -7.13280     -5.32138     -5.04397        -0.010073      0.000540      0.010211
     -2.15911     -5.42269     -8.33674         0.007319      0.000497      0.000318
     -8.47083     -5.41573     -8.34094         0.005032      0.002583     -0.005528
     -1.07626     -2.20675     -6.84990        -0.008464      0.003112      0.012004
     -7.38799     -2.19979     -6.85410        -0.020625      0.004997      0.014812
    -14.44755     -8.59972     -6.56159        -0.134660      0.033541      0.078154
     -8.13582     -8.60669     -6.55739         0.018090     -0.003196     -0.017531
     -3.78810     -3.97710    -12.58493        -0.004408     -0.008167      0.022247
    -10.09983     -3.97013    -12.58913        -0.006530     -0.005794      0.017352
    -11.79936     -6.87551     -0.87914         0.001061      0.001035     -0.014011
     -5.48763     -6.88248     -0.87494         0.003439      0.000796     -0.012717
     -4.02170     -3.63050     -5.98747         0.000576      0.017587      0.002569
    -10.33342     -3.62354     -5.99167        -0.002722      0.017544     -0.000566
    -13.60521     -8.70464     -9.78210        -0.073401      0.023075     -0.095169
     -7.29348     -8.71160     -9.77790         0.004715     -0.002130      0.018440
    -10.18935     -9.97031     -2.01854        -0.017024     -0.009929      0.017776
     -3.87762     -9.97727     -2.01434        -0.016915     -0.009741      0.019609
    -10.72372    -10.08323     -8.79485        -0.131261      0.073149      0.073679
     -4.41200    -10.09019     -8.79065         0.006088      0.006653      0.007758
    -11.54538     -7.12034     -7.42204        -0.072325     -0.114857     -0.021918
     -5.23366     -7.12731     -7.41784         0.003133     -0.007947     -0.002652
     -1.91619     -2.06477     -3.64205         0.010538     -0.009586     -0.003591
     -8.22792     -2.05781     -3.64626         0.005876     -0.011836     -0.006578
     -1.83637     -5.15461     -1.84880        -0.011417     -0.013827     -0.007425
     -8.14810     -5.14765     -1.85301        -0.009178     -0.014691     -0.009381
     -4.08394     -6.75735    -10.81215        -0.007808      0.005519     -0.010615
    -10.39567     -6.75039    -10.81635        -0.006221      0.009732     -0.011804
     -4.33276     -6.95486     -4.04138         0.015704      0.009457      0.005130
    -10.64449     -6.94790     -4.04558         0.007083      0.013082      0.009286
     -1.98409     -2.63467    -10.25415         0.006442     -0.009296      0.008315
     -8.29582     -2.62771    -10.25836         0.006153     -0.008484      0.007235
     -2.95857     -1.66858     -5.63550         0.008924     -0.005743     -0.017195
     -9.27030     -1.66162     -5.63970         0.059157      0.003752      0.006338
    -12.58949     -9.09272     -7.81733         0.445494     -0.017328     -0.024788
     -6.25777     -9.09971     -7.81311        -0.030743      0.004637      0.001086
    -12.50657     -6.03150     -3.08547        -0.006765     -0.029059      0.003441
     -6.19484     -6.03846     -3.08127        -0.025885     -0.028378      0.005376
     -3.07724     -4.66580    -10.29164        -0.001584      0.015500     -0.019925
     -9.38897     -4.65884    -10.29585         0.003948      0.003499     -0.008608
     -6.12724     -0.02446    -13.24978         0.003267     -0.006243     -0.011866
    -12.43897     -0.01749    -13.25398         0.003934     -0.010215     -0.026314
     -2.98378     -6.57766    -13.49323        -0.010134      0.001239      0.000823
     -9.29551     -6.57070    -13.49743        -0.009673      0.000432      0.003104
    -12.54600     -4.25206    -13.27891         0.004595      0.009702     -0.000773
     -6.23427     -4.25902    -13.27471         0.002430      0.010087      0.000022
    -12.66825    -10.20638     -2.43974         0.003820     -0.007033     -0.004011
     -6.35653    -10.21334     -2.43554         0.000147     -0.006312     -0.002036
 -----------------------------------------------------------------------------------
    total drift:                               -0.003875     -0.001196      0.008692
```

## Frequencies at the wave vectors that the supercell holds, in THz

(0.500, 0.500, 0.000): 0.54 0.72 0.83 0.91 0.94 1.00 1.04 1.09 1.13 1.21 1.27 1.34 1.39 1.48 1.55 1.56 1.60 1.66 1.72 1.76 1.84 1.87 1.95 1.98 2.01 2.06 2.11 2.21 2.30 2.35 2.48 2.55 2.62 2.66 2.78 2.86 3.04 3.07 3.12 3.20 3.25 3.38 3.41 3.56 3.60 3.73 3.79 3.83 3.96 4.01 4.14 4.31 4.42 4.49 4.59 4.73 4.75 4.81 4.86 4.90 4.91 5.05 5.07 5.12 5.16 5.31 5.43 5.49 5.56 5.65 5.86 5.93 5.97 6.07 6.18 6.34 6.42 6.52 6.64 6.81 7.08 7.50 7.68 7.81 7.85 7.92 8.04 8.41 9.62 9.72 9.97 10.00 10.31 10.66 10.73 11.13 11.27 11.33 11.45 11.51 11.61 11.69 11.78 11.85 12.14 12.25 12.44 12.71

Further known sources of error: the phonons' missing dipole–dipole term.
